# A search for the full decomposition for S1: K3CrB2O6

Its self-consistent runs, the preliminary ones and those for corrections included. Energies and band edges depend on the cutoff and k-points, and different programs and functionals share no zero
| Program | Functional | Cutoff (eV) | Cell | Å³/atom | k-points | Energy (eV) | Pressure (GPa) | Largest force (eV/Å) |
| --- | --- | --- | --- | --- | --- | --- | --- | --- |
| VASP | r2scan+rvv10 (spin) | 500 | K6B6O12 | 14.205 | 6 | −221.92091 |  | 0.1234 |
| VASP | r2scan+rvv10 | 600 | K6B6O12 | 13.740 | 6 | −221.97151 | 0.033 | 0.0063 |
| VASP | r2scan+rvv10 | 600 | K6B6O12 | 13.740 | 14 | −221.97269 | 0.030 | 0.0065 |
| VASP | r2scan+rvv10 (spin) | 500 | K2Cr2O4 | 12.026 | 14 | −90.05021 |  | 0.0015 |
| VASP | r2scan+rvv10 (spin) | 600 | K2Cr2O4 | 11.861 | 10 | −90.08221 | −0.075 | 0.0049 |
| VASP | r2scan+rvv10 | 500 | K2Cr2O4 | 11.861 | 14 | −85.34917 |  | 0.1841 |
| VASP | r2scan+rvv10 (spin) | 500 | K2Cr2O4 | 11.861 | 14 | −90.05726 |  | 0.0080 |
| VASP | r2scan+rvv10 (spin) | 500 | K2Cr2O4 | 11.861 | 14 | −90.05810 |  | 0.0057 |
| VASP | r2scan+rvv10 (spin) | 500 | K4Cr4O8 | 11.861 | 16 | −180.15226 |  | 0.1152 |
| VASP | r2scan+rvv10 (spin) | 500 | K4Cr4O8 | 11.861 | 16 | −180.15258 |  | 0.1160 |
| VASP | r2scan+rvv10 (spin) | 600 | K4Cr4O8 | 11.800 | 8 | −180.22134 | −0.050 | 0.0036 |
| VASP | r2scan+rvv10 (spin) | 500 | Cr1B2 | 7.874 | 28 | −32.15318 |  | 0.0000 |
| VASP | r2scan+rvv10 (spin) | 600 | Cr1B2 | 7.781 | 32 | −32.18729 | 0.042 | 0.0000 |
| VASP | r2scan+rvv10 | 500 | Cr1B2 | 7.781 | 96 | −31.74280 |  | 0.0000 |
| VASP | r2scan+rvv10 (spin) | 500 | Cr1B2 | 7.781 | 96 | −32.17129 |  | 0.0000 |
| VASP | r2scan+rvv10 (spin) | 500 | Cr2B4 | 7.781 | 120 | −64.38022 |  | 0.1599 |
| VASP | r2scan+rvv10 (spin) | 500 | Cr1B2 | 7.781 | 96 | −32.16859 |  | 0.0000 |
| VASP | r2scan+rvv10 (spin) | 500 | Cr2B4 | 7.781 | 64 | −64.32458 |  | 0.0000 |
| VASP | r2scan+rvv10 (spin) | 500 | Cr1B2 | 7.781 | 112 | −32.17119 |  | 0.0000 |
| VASP | r2scan+rvv10 (spin) | 500 | Cr2B4 | 7.781 | 122 | −64.30597 |  | 0.0935 |
| VASP | r2scan+rvv10 (spin) | 500 | Cr1B2 | 7.781 | 112 | −32.16836 |  | 0.0000 |
| VASP | r2scan+rvv10 (spin) | 500 | Cr4B8 | 7.781 | 84 | −128.73091 |  | 0.1621 |
| VASP | r2scan+rvv10 (spin) | 500 | Cr1B2 | 7.781 | 114 | −32.17146 |  | 0.0000 |
| VASP | r2scan+rvv10 (spin) | 500 | Cr1B2 | 8.880 | 84 | −31.89422 |  | 0.0000 |
| VASP | r2scan+rvv10 (spin) | 500 | Cr2B4 | 8.880 | 108 | −63.81407 |  | 0.2548 |
| VASP | r2scan+rvv10 (spin) | 600 | Cr2B4 | 7.796 | 36 | −64.42584 | 0.021 | 0.0058 |
| VASP | r2scan+rvv10 (spin) | 600 | Cr2B4 | 7.796 | 175 | −64.43371 | −0.150 | 0.0321 |
| VASP | r2scan+rvv10 (spin) | 500 | Cr2B8 | 7.296 | 18 | −94.30843 |  | 0.0628 |
| VASP | r2scan+rvv10 | 600 | Cr2B8 | 7.275 | 18 | −94.35369 | 0.056 | 0.0034 |
| VASP | r2scan+rvv10 | 600 | Cr2B8 | 7.275 | 84 | −94.34344 | 0.084 | 0.0363 |
| VASP | r2scan+rvv10 (spin) | 500 | Cr2B8 | 7.275 | 69 | −94.30370 |  | 0.0389 |
| VASP | r2scan+rvv10 | 500 | Cr2B8 | 7.275 | 69 | −94.30370 |  | 0.0389 |
| VASP | r2scan+rvv10 (spin) | 500 | Cr2B8 | 7.275 | 69 | −94.30370 |  | 0.0387 |
| VASP | r2scan+rvv10 (spin) | 500 | Cr4B16 | 7.275 | 54 | −188.60629 |  | 0.0387 |
| VASP | r2scan+rvv10 (spin) | 500 | Cr2B8 | 8.301 | 60 | −93.21043 |  | 0.2191 |
| VASP | r2scan+rvv10 (spin) | 500 | Cr4B16 | 8.301 | 54 | −186.41998 |  | 0.2177 |
| VASP | r2scan+rvv10 (spin) | 500 | Cr2B8 | 8.301 | 69 | −93.21036 |  | 0.2178 |
| VASP | r2scan+rvv10 | 600 | Cr2B8 | 7.275 | 117 | −94.34514 | 0.074 | 0.0302 |
| VASP | r2scan+rvv10 (spin) | 500 | Cr4B4 | 8.205 | 18 | −98.64428 |  | 0.0348 |
| VASP | r2scan+rvv10 (spin) | 600 | Cr4B4 | 8.168 | 21 | −98.76624 | 0.008 | 0.0080 |
| VASP | r2scan+rvv10 (spin) | 600 | Cr4B4 | 8.168 | 21 | −98.76628 | 0.004 | 0.0115 |
| VASP | r2scan+rvv10 (spin) | 500 | Cr4B4 | 8.168 | 51 | −98.66916 |  | 0.0447 |
| VASP | r2scan+rvv10 | 500 | Cr4B4 | 8.168 | 51 | −98.66916 |  | 0.0501 |
| VASP | r2scan+rvv10 (spin) | 500 | Cr4B4 | 8.168 | 51 | −98.66916 |  | 0.0474 |
| VASP | r2scan+rvv10 (spin) | 500 | Cr4B4 | 8.168 | 51 | −98.66916 |  | 0.0467 |
| VASP | r2scan+rvv10 (spin) | 500 | Cr4B4 | 8.168 | 51 | −98.66916 |  | 0.0475 |
| VASP | r2scan+rvv10 (spin) | 500 | Cr4B4 | 9.321 | 45 | −97.53303 |  | 0.5866 |
| VASP | r2scan+rvv10 (spin) | 500 | Cr4B4 | 9.321 | 45 | −97.64219 |  | 0.2958 |
| VASP | r2scan+rvv10 (spin) | 500 | Cr4B4 | 9.321 | 45 | −97.60262 |  | 0.3158 |
| VASP | r2scan+rvv10 (spin) | 600 | Cr4B4 | 8.184 | 18 | −98.71949 | −0.311 | 0.0201 |
| VASP | r2scan+rvv10 (spin) | 600 | Cr4B4 | 8.184 | 18 | −98.71951 | −0.301 | 0.0158 |
| VASP | r2scan+rvv10 (spin) | 600 | Cr4B4 | 8.187 | 18 | −98.72059 | −0.251 | 0.0047 |
| VASP | r2scan+rvv10 (spin) | 600 | Cr4B4 | 8.186 | 18 | −98.72075 | −0.317 | 0.0088 |
| VASP | r2scan+rvv10 | 600 | Cr4B4 | 8.168 | 72 | −98.73951 | 0.139 | 0.0210 |
